# Phonons of HgPd3 in DFT: Na9CaCu9Hg6Pd2Br36

Calculated with VASP (r²SCAN+rVV10) and phonopy.

## The displacements

| Run | Atom | Displacement (Å) | Energy above the undisplaced cell (meV) | Restoring force over displacement (eV/Å²) | Electronic steps |
| --- | --- | --- | --- | --- | --- |
| 1 | Hg 1 | −0.0000 0.0143 0.0140 | 1.67 | 8.958 | 19 |
| 2 | Pd 17 | −0.0000 0.0143 0.0140 | 1.73 | 8.396 | 19 |
| 3 | Pd 49 | −0.0000 0.0143 0.0140 | 1.38 | 7.470 | 16 |
| 4 | Pd 17 | 0.0000 −0.0143 −0.0140 | 1.07 | 6.825 | 18 |
| 5 | Hg 1 | 0.0000 −0.0143 −0.0140 | 1.68 | 8.997 | 19 |
| 6 | Pd 49 | 0.0000 −0.0143 −0.0140 | 1.38 | 7.418 | 18 |

## The run that the report quotes

```
DAV:  13    -0.180232411859E+04    0.11558E-03   -0.50533E-04 34440   0.212E-01    0.444E-02
DAV:  14    -0.180232414910E+04   -0.30508E-04   -0.21554E-04 36424   0.902E-02    0.370E-02
DAV:  15    -0.180232415409E+04   -0.49962E-05   -0.49800E-05 30080   0.501E-02    0.241E-02
DAV:  16    -0.180232415653E+04   -0.24416E-05   -0.97582E-06 16832   0.184E-02    0.186E-02
DAV:  17    -0.180232415319E+04    0.33403E-05   -0.40902E-06 13480   0.165E-02    0.117E-02
DAV:  18    -0.180232414757E+04    0.56217E-05   -0.27749E-06 12840   0.149E-02    0.479E-03
DAV:  19    -0.180232414743E+04    0.13906E-06   -0.17526E-06 12704   0.954E-03
   1 F= -.18023241E+04 E0= -.18022418E+04  d E =-.164714E+00
```

```
  FREE ENERGIE OF THE ION-ELECTRON SYSTEM (eV)
  ---------------------------------------------------
  free  energy   TOTEN  =     -1802.32414743 eV

  energy  without entropy=    -1802.15943360  energy(sigma->0) =    -1802.24179052
 POSITION                                       TOTAL-FORCE (eV/Angst)
 -----------------------------------------------------------------------------------
     -0.00000      6.04852      5.92001         0.000000     -0.104548     -0.133235
      0.00000     10.05705     -1.96867         0.000000      0.002160     -0.022189
      0.00000      6.03423     -1.96867         0.000000      0.000660     -0.022928
      0.00000      2.01141     -1.96867         0.000000      0.000224     -0.023768
      4.02282      6.03423     -1.96867         0.000826      0.000291     -0.022367
      4.02282      2.01141     -1.96867         0.001082     -0.000561     -0.022041
      4.02282      6.03423     -9.84337        -0.000826      0.000291     -0.022367
      4.02282     10.05705     -1.96867        -0.001082     -0.000561     -0.022041
      2.01141      4.02282      1.96867         0.001196      0.000793     -0.021339
      2.01141      8.04564     -5.90602         0.000568     -0.001311     -0.022114
      2.01141      4.02282     -5.90602        -0.000107      0.000037     -0.022066
      2.01141      8.04564      1.96867        -0.001198      0.000538     -0.021823
      6.03423      4.02282     -5.90602        -0.001196      0.000793     -0.021339
      6.03423      0.00000     -5.90602        -0.000568     -0.001311     -0.022114
      6.03423     12.06845     -5.90602         0.000107      0.000037     -0.022066
      6.03423      8.04564     -5.90602         0.001198      0.000538     -0.021823
      6.03423      4.02282     -1.96867         0.013561      0.012703      0.021154
      6.03423      8.04564     -9.84337        -0.000422      0.000645      0.022571
      6.03423      4.02282     -9.84337        -0.000182     -0.001051      0.021435
      6.03423      8.04564     -1.96867        -0.014718      0.011988      0.019883
      2.01141      4.02282     -1.96867         0.000182     -0.001051      0.021435
      2.01141      0.00000     -1.96867         0.014718      0.011988      0.019883
      2.01141     12.06845     -1.96867        -0.013561      0.012703      0.021154
      2.01141      8.04564     -1.96867         0.000422      0.000645      0.022571
     -0.00000      2.01141      1.96867        -0.000000     -0.001209      0.021438
      0.00000      6.03423     -5.90602        -0.000000     -0.000804      0.023769
     -0.00000     10.05705      1.96867        -0.000000     -0.000253      0.021924
     -0.00000      6.03423      1.96867        -0.000000      0.002057      0.025122
      4.02282      2.01141     -5.90602        -0.001409      0.000377      0.021652
      4.02282      6.03423      1.96867         0.001106     -0.000297      0.020892
      4.02282     10.05705     -5.90602         0.001409      0.000377      0.021652
      4.02282      6.03423     -5.90602        -0.001106     -0.000297      0.020892
      6.03423      6.03423     -0.00000        -0.016752     -0.002412      0.012779
      6.03423     10.05705     -7.87469        -0.000422      0.000186      0.000007
      6.03423      6.03423     -7.87469        -0.000492      0.000398      0.000892
      6.03423      2.01141     -7.87469        -0.000854     -0.000460     -0.000403
      2.01141      6.03423      0.00000         0.000492      0.000398      0.000892
      2.01141      2.01141      0.00000         0.000854     -0.000460     -0.000403
      2.01141      6.03423     -7.87469         0.016752     -0.002412      0.012779
      2.01141     10.05705      0.00000         0.000422      0.000186      0.000007
     -0.00000      4.02282      3.93735        -0.000000      0.029762      0.027388
      0.00000      8.04564     -3.93735         0.000000      0.000051      0.000409
      0.00000      4.02282     -3.93735         0.000000     -0.000385     -0.002552
     -0.00000      8.04564      3.93735         0.000000     -0.003058     -0.002222
      4.02282      4.02282     -3.93735         0.000140     -0.000428      0.000037
      4.02282      0.00000     -3.93735        -0.000450      0.000238      0.000427
      4.02282     12.06845     -3.93735        -0.000140     -0.000428      0.000037
      4.02282      8.04564     -3.93735         0.000450      0.000238      0.000427
      0.00000      0.00000      0.00000        -0.000000      0.039861      0.039303
      0.00000     12.06845      0.00000         0.000000     -0.001554     -0.004336
      0.00000      8.04564      0.00000         0.000000      0.000179      0.000660
      0.00000      4.02282      0.00000         0.000000     -0.000913      0.000339
      4.02282      8.04564      0.00000        -0.000028      0.000537     -0.000006
      4.02282      4.02282      0.00000         0.000237     -0.000380      0.000046
      4.02282      8.04564     -7.87469         0.000028      0.000537     -0.000006
      4.02282      4.02282     -7.87469        -0.000237     -0.000380      0.000046
      2.01141      6.03423      3.93735        -0.019862     -0.003850      0.016633
      2.01141     10.05705     -3.93735         0.000010      0.001119      0.000517
      2.01141      6.03423     -3.93735        -0.000089     -0.000531     -0.000883
      2.01141      2.01141     -3.93735         0.000018      0.000317     -0.000447
      6.03423      6.03423     -3.93735         0.019862     -0.003850      0.016633
      6.03423      2.01141     -3.93735        -0.000010      0.001119      0.000517
      6.03423      6.03423    -11.81204         0.000089     -0.000531     -0.000883
      6.03423     10.05705     -3.93735        -0.000018      0.000317     -0.000447
 -----------------------------------------------------------------------------------
    total drift:                                0.000001     -0.000401      0.001655
```

## Frequencies at the wave vectors that the supercell holds, in THz

(−0.250, −0.250, 0.250): 1.54 1.76 2.78 3.09 3.48 3.61 3.94 4.09 4.33 5.39 5.45 5.53

(0.500, 0.500, 0.000): 2.14 2.16 2.41 2.84 2.85 2.87 3.78 4.12 4.82 5.10 5.96 6.03

(0.500, 0.000, 0.250): 2.15 2.31 2.32 2.83 3.68 3.78 4.01 4.21 4.88 4.92 5.07 5.32

(0.000, 0.000, 0.500): 2.37 2.37 2.91 2.91 3.33 3.66 3.66 4.24 4.37 4.53 5.74 5.74
